# A search for the easiest hydrolysis for F1-1: Li18ScAlCrGa2FeP12

Its self-consistent runs, the preliminary ones and those for corrections included. Energies and band edges depend on the cutoff and k-points, and different programs and functionals share no zero
| Program | Functional | Cutoff (eV) | Cell | Å³/atom | k-points | Energy (eV) | Pressure (GPa) | Largest force (eV/Å) |
| --- | --- | --- | --- | --- | --- | --- | --- | --- |
| VASP | r2scan+rvv10 (spin) | 500 | Cr4P4 | 12.566 | 16 | −105.29585 |  | 0.1022 |
| VASP | r2scan+rvv10 (spin) | 600 | Cr4P4 | 12.642 | 22 | −105.38688 | −0.025 | 0.0145 |
| VASP | r2scan+rvv10 | 500 | Cr4P4 | 12.642 | 54 | −104.51342 |  | 0.9898 |
| VASP | r2scan+rvv10 (spin) | 500 | Cr4P4 | 12.642 | 54 | −105.31179 |  | 0.0546 |
| VASP | r2scan+rvv10 (spin) | 500 | Cr4P4 | 12.642 | 54 | −105.20005 |  | 0.3878 |
| VASP | r2scan+rvv10 (spin) | 500 | Cr4P4 | 12.642 | 54 | −105.07382 |  | 0.1153 |
| VASP | r2scan+rvv10 (spin) | 500 | Cr4P4 | 12.642 | 54 | −105.39427 |  | 0.2874 |
| VASP | r2scan+rvv10 (spin) | 500 | Cr8P8 | 12.642 | 40 | −211.20477 |  | 0.1930 |
| VASP | r2scan+rvv10 (spin) | 500 | Cr4P4 | 12.642 | 56 | −105.30949 |  | 0.0571 |
| VASP | r2scan+rvv10 (spin) | 500 | Cr8P8 | 12.642 | 63 | −211.02183 |  | 0.5428 |
| VASP | r2scan+rvv10 (spin) | 500 | Cr8P8 | 12.642 | 40 | −210.54479 |  | 0.3437 |
| VASP | r2scan+rvv10 (spin) | 500 | Cr4P4 | 12.642 | 60 | −105.30817 |  | 0.0484 |
| VASP | r2scan+rvv10 (spin) | 500 | Cr4P4 | 14.426 | 52 | −104.91889 |  | 0.6515 |
| VASP | r2scan+rvv10 (spin) | 500 | Cr4P4 | 14.426 | 52 | −105.14059 |  | 0.3967 |
| VASP | r2scan+rvv10 (spin) | 500 | Cr4P4 | 14.426 | 52 | −104.50033 |  | 0.9989 |
| VASP | r2scan+rvv10 (spin) | 600 | Cr4P4 | 13.763 | 22 | −106.06781 | 0.008 | 0.0073 |
| VASP | r2scan+rvv10 (spin) | 600 | Cr4P4 | 13.739 | 20 | −106.07056 | 0.014 | 0.0074 |
| VASP | r2scan+rvv10 (spin) | 600 | Cr8P8 | 13.069 | 14 | −211.55663 | −0.065 | 0.0115 |
| VASP | r2scan+rvv10 (spin) | 600 | Cr4P4 | 13.980 | 20 | −105.76838 | −0.012 | 0.0201 |
| VASP | r2scan+rvv10 (spin) | 600 | Cr4P4 | 13.968 | 20 | −105.76861 | −0.056 | 0.0129 |
| VASP | r2scan+rvv10 (spin) | 600 | Cr4P4 | 13.739 | 81 | −106.06929 | 0.163 | 0.0183 |
| VASP | r2scan+rvv10 (spin) | 600 | Cr4P4 | 13.968 | 81 | −105.75889 | 0.247 | 0.0158 |
| VASP | r2scan+rvv10 (spin) | 500 | Cr4P4 | 12.566 | 60 | −105.29721 |  | 0.1257 |
| VASP | r2scan+rvv10 (spin) | 500 | Cr4P4 | 12.566 | 60 | −105.38540 |  | 0.3082 |
| VASP | r2scan+rvv10 (spin) | 500 | Cr4P4 | 12.566 | 60 | −105.06675 |  | 0.1953 |
| VASP | r2scan+rvv10 (spin) | 500 | Cr4P4 | 13.739 | 52 | −105.45499 |  | 0.5110 |
| VASP | r2scan+rvv10 (spin) | 500 | Cr4P4 | 13.739 | 52 | −105.99468 |  | 0.0181 |
| VASP | r2scan+rvv10 (spin) | 500 | Cr4P4 | 13.739 | 52 | −105.16076 |  | 1.0538 |
| VASP | r2scan+rvv10 (spin) | 500 | Cr4P4 | 13.739 | 52 | −105.44168 |  | 0.5218 |
| VASP | r2scan+rvv10 (spin) | 500 | Cr8P8 | 13.739 | 32 | −211.28038 |  | 0.5718 |
| VASP | r2scan+rvv10 (spin) | 500 | Fe4P4 | 11.047 | 16 | −99.70680 |  | 0.0627 |
| VASP | r2scan+rvv10 (spin) | 600 | Fe4P4 | 11.061 | 24 | −99.98262 | 0.056 | 0.0172 |
| VASP | r2scan+rvv10 | 500 | Fe4P4 | 11.061 | 60 | −99.33775 |  | 0.3709 |
| VASP | r2scan+rvv10 (spin) | 500 | Fe4P4 | 11.061 | 60 | −99.69493 |  | 0.0404 |
| VASP | r2scan+rvv10 (spin) | 500 | Fe4P4 | 11.061 | 60 | −99.81320 |  | 0.0741 |
| VASP | r2scan+rvv10 (spin) | 500 | Fe4P4 | 11.061 | 60 | −99.85314 |  | 0.0580 |
| VASP | r2scan+rvv10 (spin) | 500 | Fe4P4 | 11.061 | 60 | −99.95762 |  | 0.1458 |
| VASP | r2scan+rvv10 (spin) | 500 | Fe8P8 | 11.061 | 48 | −198.68580 |  | 0.3544 |
| VASP | r2scan+rvv10 (spin) | 500 | Fe4P4 | 11.061 | 63 | −99.69807 |  | 0.0717 |
| VASP | r2scan+rvv10 (spin) | 500 | Fe8P8 | 11.061 | 54 | −198.68128 |  | 0.3595 |
| VASP | r2scan+rvv10 (spin) | 500 | Fe4P4 | 11.061 | 69 | −99.69607 |  | 0.0646 |
| VASP | r2scan+rvv10 (spin) | 500 | Fe8P8 | 11.061 | 54 | −198.68130 |  | 0.3630 |
| VASP | r2scan+rvv10 (spin) | 500 | Fe4P4 | 12.622 | 52 | −98.71057 |  | 0.4208 |
| VASP | r2scan+rvv10 (spin) | 500 | Fe4P4 | 12.622 | 52 | −99.35559 |  | 0.5236 |
| VASP | r2scan+rvv10 (spin) | 500 | Fe4P4 | 12.622 | 52 | −99.05486 |  | 0.4396 |
| VASP | r2scan+rvv10 (spin) | 600 | Fe4P4 | 11.211 | 24 | −100.26757 | 0.251 | 0.0128 |
| VASP | r2scan+rvv10 (spin) | 600 | Fe4P4 | 11.225 | 24 | −100.26800 | 0.118 | 0.0191 |
| VASP | r2scan+rvv10 (spin) | 600 | Fe4P4 | 11.211 | 99 | −100.26298 | 0.175 | 0.0073 |
| VASP | r2scan+rvv10 (spin) | 600 | Fe4P4 | 11.225 | 99 | −100.26297 | −0.047 | 0.0242 |
| VASP | r2scan+rvv10 (spin) | 500 | Li6P2 | 14.714 | 10 | −48.40952 |  | 0.0117 |
| VASP | r2scan+rvv10 | 600 | Li6P2 | 14.565 | 8 | −48.41711 | 0.006 | 0.0061 |
| VASP | r2scan+rvv10 | 600 | Li6P2 | 14.565 | 24 | −48.44381 | −0.128 | 0.0093 |
| VASP | r2scan+rvv10 (spin) | 500 | Sc1P1 | 18.893 | 10 | −25.83370 |  | 0.0000 |
| VASP | r2scan+rvv10 | 600 | Sc1P1 | 18.618 | 29 | −25.85864 | 0.175 | 0.0000 |
| VASP | r2scan+rvv10 (spin) | 500 | Sc1P1 | 18.618 | 45 | −25.84605 |  | 0.0000 |
| VASP | r2scan+rvv10 | 500 | Sc1P1 | 18.618 | 45 | −25.84605 |  | 0.0000 |
| VASP | r2scan+rvv10 | 600 | Sc1P1 | 18.618 | 104 | −25.85796 | 0.212 | 0.0000 |
| VASP | r2scan+rvv10 (spin) | 500 | Al2Li6P4 | 16.582 | 11 | −83.34404 |  | 0.0753 |
| VASP | r2scan+rvv10 | 600 | Al2Li6P4 | 16.410 | 6 | −83.25833 | 0.024 | 0.0132 |
| VASP | r2scan+rvv10 | 600 | Al2Li6P4 | 16.410 | 22 | −83.37023 | −0.138 | 0.0824 |
| VASP | r2scan+rvv10 (spin) | 500 | Ga4Li12P8 | 16.342 | 8 | −181.24568 |  | 0.0680 |
| VASP | r2scan+rvv10 | 600 | Ga4Li12P8 | 16.317 | 5 | −180.97805 | 0.001 | 0.0183 |
| VASP | r2scan+rvv10 | 600 | Ga4Li12P8 | 16.317 | 14 | −181.31466 | −0.188 | 0.0776 |
| VASP | r2scan+rvv10 | 600 | O1H2 | 650.000 | 1 | −15.06426 | −0.002 | 0.0012 |
| VASP | r2scan+rvv10 | 600 | P1H3 | 487.500 | 1 | −18.97137 | −0.002 | 0.0010 |
| VASP | r2scan+rvv10 | 600 | P1H3 | 487.500 | 1 | −18.97138 | −0.002 | 0.0010 |
| VASP | r2scan+rvv10 (spin) | 500 | Li1Al1O2 | 7.961 | 28 | −34.36705 |  | 0.0672 |
| VASP | r2scan+rvv10 | 600 | Li1Al1O2 | 7.921 | 16 | −34.37169 | 0.074 | 0.0073 |
| VASP | r2scan+rvv10 | 600 | Li1Al1O2 | 7.921 | 88 | −34.37226 | 0.076 | 0.0078 |
